# Searches of neighbouring compositions: DyZnBi2Cl11

DFT here is VASP in r²SCAN+rVV10. “The potential” is a learned interatomic potential.

Dy2BiCl9, as DFT relaxed it:
P21; a 6.212, b 8.476, c 11.281, α 90.0, β 103.6, γ 90.0
Dy 2a 0.741 0.499 0.256
Dy 2a 0.072 0.500 0.583
Bi 2a 0.613 0.996 0.082
Cl 2a 0.309 0.500 0.143
Cl 2a 0.038 0.000 0.200
Cl 2a 0.586 0.186 0.293
Cl 2a 0.764 0.316 0.057
Cl 2a 0.765 0.685 0.057
Cl 2a 0.586 0.813 0.293
Cl 2a 0.646 0.499 0.473
Cl 2a 0.911 0.182 0.616
Cl 2a 0.090 0.317 0.384
Dy has 8 Cl at 2.65–2.93 Å; Bi has 8 Cl at 2.66–2.96 Å.

The relaxation of Dy2BiCl9 on the coarser k-mesh, printed by the script:
step   energy/eV  volume/Å³  force/(eV/Å)  pressure/GPa  cycles
   1  -398.65694    575.712        0.2825         0.482       8
   2  -398.64572    587.275         0.272         -0.03      12
   3  -398.69686    576.986        0.0567         0.152      11
   4  -398.69853     577.36        0.0201         0.092      13

VASP's OSZICAR for Dy2BiCl9, on the final 4×3×2 k-mesh:
       N       E                     dE             d eps       ncg     rms          rms(c)
DAV:   1    -0.398699784110E+03   -0.39870E+03   -0.45215E+00  3136   0.109E+01    0.418E+00
DAV:   2    -0.398723683619E+03   -0.23900E-01   -0.50398E-01  5664   0.503E+00    0.243E+00
DAV:   3    -0.398719786287E+03    0.38973E-02   -0.23397E-02  4784   0.622E-01    0.115E+00
DAV:   4    -0.398720620255E+03   -0.83397E-03   -0.73150E-03  4616   0.337E-01    0.200E-01
DAV:   5    -0.398720530384E+03    0.89871E-04   -0.53044E-04  4608   0.110E-01    0.100E-01
DAV:   6    -0.398720545866E+03   -0.15481E-04   -0.45013E-04  3736   0.604E-02    0.334E-02
DAV:   7    -0.398720540568E+03    0.52977E-05   -0.99603E-05  3816   0.410E-02    0.149E-02
DAV:   8    -0.398720541374E+03   -0.80611E-06   -0.16011E-05  2440   0.134E-02
   1 F= -.39872054E+03 E0= -.39872054E+03  d E =-.336884E-36

DyBiCl6, as DFT relaxed it:
P21; a 6.225, b 8.523, c 14.786, α 90.0, β 95.5, γ 90.0
Dy 2a 0.667 0.251 0.686
Dy 2a 0.432 0.248 0.441
Bi 2a 0.902 0.275 0.940
Bi 2a 0.825 0.764 0.805
Cl 2a 0.492 0.936 0.706
Cl 2a 0.768 0.251 0.109
Cl 2a 0.509 0.249 0.848
Cl 2a 0.249 0.436 0.036
Cl 2a 0.496 0.564 0.706
Cl 2a 0.980 0.065 0.777
Cl 2a 0.255 0.062 0.037
Cl 2a 0.983 0.432 0.779
Cl 2a 0.971 0.748 0.640
Cl 2a 0.272 0.250 0.600
Cl 2a 0.740 0.431 0.536
Cl 2a 0.739 0.067 0.537
Dy has 8 Cl at 2.65–2.95 Å; Bi has 8 Cl at 2.67–3.09 Å.

The relaxation of DyBiCl6 on the coarser k-mesh, printed by the script:
step   energy/eV  volume/Å³  force/(eV/Å)  pressure/GPa  cycles
   1  -558.44933    782.799        0.3904         0.681       9
   2  -558.43196    798.531        0.3819         0.231      12
   3  -558.53296    782.988        0.1163           0.2      12
   4  -558.54213    783.193        0.0538          0.09      11
   5  -558.54561    780.848        0.0235         0.099      10

VASP's OSZICAR for DyBiCl6, on the final 4×3×2 k-mesh:
       N       E                     dE             d eps       ncg     rms          rms(c)
DAV:   1    -0.558553482687E+03   -0.55855E+03   -0.57014E+00  4296   0.113E+01    0.458E+00
DAV:   2    -0.558575842066E+03   -0.22359E-01   -0.69770E-01  7432   0.505E+00    0.264E+00
DAV:   3    -0.558567999463E+03    0.78426E-02   -0.48973E-02  7064   0.874E-01    0.140E+00
DAV:   4    -0.558569776163E+03   -0.17767E-02   -0.20629E-02  6368   0.487E-01    0.281E-01
DAV:   5    -0.558569537491E+03    0.23867E-03   -0.16724E-03  6432   0.188E-01    0.205E-01
DAV:   6    -0.558569530372E+03    0.71190E-05   -0.15390E-03  4848   0.902E-02    0.517E-02
DAV:   7    -0.558569516165E+03    0.14207E-04   -0.26981E-04  5080   0.687E-02    0.238E-02
DAV:   8    -0.558569521285E+03   -0.51201E-05   -0.61710E-05  4360   0.215E-02
   1 F= -.55856952E+03 E0= -.55856952E+03  d E =-.111881E-79

DyBi2Cl9, as DFT relaxed it:
P1; a 6.240, b 8.579, c 22.254, α 90.0, β 87.3, γ 90.0
Dy 0.113 0.503 0.628
Dy 0.452 0.506 0.961
Dy 0.611 0.501 0.123
Dy 0.549 0.003 0.041
Bi 0.231 0.029 0.707
Bi 0.265 0.532 0.796
Bi 0.409 0.021 0.876
Bi 0.068 0.977 0.542
Bi 0.727 0.986 0.202
Bi 0.758 0.472 0.291
Bi 0.911 0.966 0.371
Bi 0.934 0.467 0.462
Cl 0.400 0.318 0.688
Cl 0.935 0.193 0.644
Cl 0.444 0.003 0.598
Cl 0.903 0.503 0.736
Cl 0.398 0.682 0.689
Cl 0.933 0.813 0.644
Cl 0.576 0.319 0.864
Cl 0.102 0.190 0.811
Cl 0.607 0.005 0.765
Cl 0.078 0.504 0.907
Cl 0.576 0.686 0.863
Cl 0.100 0.816 0.811
Cl 0.240 0.323 0.529
Cl 0.273 0.190 0.980
Cl 0.773 0.003 0.935
Cl 0.742 0.503 0.572
Cl 0.242 0.687 0.529
Cl 0.278 0.820 0.979
Cl 0.894 0.320 0.185
Cl 0.433 0.186 0.137
Cl 0.926 0.003 0.093
Cl 0.398 0.502 0.231
Cl 0.890 0.687 0.184
Cl 0.427 0.816 0.137
Cl 0.072 0.314 0.355
Cl 0.594 0.189 0.306
Cl 0.103 0.001 0.259
Cl 0.563 0.500 0.403
Cl 0.075 0.688 0.355
Cl 0.596 0.815 0.307
Cl 0.730 0.322 0.024
Cl 0.766 0.188 0.477
Cl 0.275 0.000 0.431
Cl 0.243 0.503 0.068
Cl 0.731 0.685 0.025
Cl 0.767 0.815 0.476
Dy has 8 Cl at 2.65–2.98 Å; Bi has 7 or 8 Cl at 2.62–3.17 Å.

The relaxation of DyBi2Cl9 on the coarser k-mesh, printed by the script:
step   energy/eV  volume/Å³  force/(eV/Å)  pressure/GPa  cycles
   1  -878.05282   1192.246        0.4164         0.904       8
   2  -878.03083   1215.673        0.4112         0.476      12
   3  -878.20842   1194.324        0.1201         0.205      12
   4  -878.22551   1193.185         0.053         0.098      10
   5  -878.23056   1190.041        0.0218         0.084      10

VASP's OSZICAR for DyBi2Cl9, on the final 4×3×1 k-mesh:
       N       E                     dE             d eps       ncg     rms          rms(c)
DAV:   1    -0.878217691837E+03   -0.87822E+03   -0.82237E+00  3792   0.115E+01    0.517E+00
DAV:   2    -0.878268061679E+03   -0.50370E-01   -0.86676E-01  6640   0.397E+00    0.333E+00
DAV:   3    -0.878266868753E+03    0.11929E-02   -0.36407E-02  6304   0.627E-01    0.162E+00
DAV:   4    -0.878267843357E+03   -0.97460E-03   -0.78682E-03  5360   0.340E-01    0.169E-01
DAV:   5    -0.878267974152E+03   -0.13079E-03   -0.95394E-04  6348   0.128E-01    0.867E-02
DAV:   6    -0.878267983926E+03   -0.97740E-05   -0.12000E-04  4552   0.332E-02
   1 F= -.87826798E+03 E0= -.87826798E+03  d E =-.123540E-11

DyBi3Cl12, as DFT relaxed it:
P1; a 6.245, b 8.617, c 14.897, α 90.0, β 84.7, γ 90.0
Dy 0.864 0.995 0.621
Dy 0.106 0.995 0.376
Bi 0.777 0.519 0.751
Bi 0.006 0.480 0.503
Bi 0.604 0.030 0.869
Bi 0.264 0.518 0.259
Bi 0.345 0.029 0.124
Bi 0.533 0.532 0.006
Cl 0.944 0.811 0.768
Cl 0.944 0.175 0.768
Cl 0.690 0.686 0.597
Cl 0.692 0.306 0.598
Cl 0.176 0.495 0.664
Cl 0.465 0.995 0.705
Cl 0.176 0.822 0.525
Cl 0.179 0.178 0.526
Cl 0.444 0.683 0.848
Cl 0.445 0.310 0.846
Cl 0.930 0.497 0.915
Cl 0.204 0.999 0.957
Cl 0.421 0.811 0.285
Cl 0.424 0.175 0.285
Cl 0.189 0.683 0.100
Cl 0.187 0.310 0.102
Cl 0.670 0.498 0.173
Cl 0.953 0.995 0.213
Cl 0.692 0.810 0.028
Cl 0.689 0.184 0.028
Cl 0.934 0.686 0.351
Cl 0.937 0.306 0.351
Cl 0.418 0.495 0.421
Cl 0.713 0.997 0.460
Dy has 8 Cl at 2.65–2.92 Å; Bi has 6 to 8 Cl at 2.63–3.17 Å.

The relaxation of DyBi3Cl12 on the coarser k-mesh, printed by the script:
step   energy/eV  volume/Å³  force/(eV/Å)  pressure/GPa  cycles
   1  -598.75339    804.173           0.5          1.02       8
   2  -598.73129     820.35        0.4964         0.616      12
   3  -598.91051    803.512        0.1613         0.271      10
   4  -598.93605     801.38        0.0754         0.152      10
   5  -598.94597    797.942        0.0437         0.155      10
   6  -598.94804    798.228        0.0193         0.128      10

VASP's OSZICAR for DyBi3Cl12, on the final 4×3×2 k-mesh:
       N       E                     dE             d eps       ncg     rms          rms(c)
DAV:   1    -0.598963693991E+03   -0.59896E+03   -0.52922E+00  5508   0.120E+01    0.395E+00
DAV:   2    -0.598973477456E+03   -0.97835E-02   -0.57850E-01  8880   0.413E+00    0.252E+00
DAV:   3    -0.598969626826E+03    0.38506E-02   -0.42301E-02  8560   0.795E-01    0.122E+00
DAV:   4    -0.598970896453E+03   -0.12696E-02   -0.10298E-02  7544   0.421E-01    0.219E-01
DAV:   5    -0.598970830056E+03    0.66397E-04   -0.67193E-04  8248   0.127E-01    0.129E-01
DAV:   6    -0.598970842215E+03   -0.12159E-04   -0.56573E-04  5688   0.669E-02    0.348E-02
DAV:   7    -0.598970844700E+03   -0.24852E-05   -0.95680E-05  5818   0.384E-02
   1 F= -.59897084E+03 E0= -.59897084E+03  d E =-.115715E-43

BiCl4, as DFT relaxed it:
C2/m; a 10.694, b 8.583, c 7.157, α 90.0, β 120.0, γ 90.0
Bi 4i 0.212 0.500 0.014
Cl 4i 0.044 0.500 0.282
Cl 8j 0.710 0.694 0.191
Cl 4i 0.550 0.500 0.411
Bi has 5 Cl at 2.49–2.92 Å; Cl–Cl contacts of 2.02 Å.

The relaxation of BiCl4 on the coarser k-mesh, printed by the script:
step   energy/eV  volume/Å³  force/(eV/Å)  pressure/GPa  cycles
   1  -170.59563    400.902        0.1755        -0.441      10
   2  -170.62059    392.912        0.1648        -0.382      12
   3  -170.65574    382.546        0.1457        -0.306      13
   4  -170.69063     372.32        0.1185        -0.195      12
   5  -170.72426    362.234        0.0828        -0.053      12
   6  -170.75512    352.188        0.1068         0.125      12
   7  -170.78084    342.228        0.1506         0.352      11
   8  -170.79883    332.386        0.1985         0.601      11
   9  -170.81347    323.114        0.2355         0.812      11
  10  -170.82691    317.142        0.2894          0.86      11
  11  -170.84681    312.406        0.2676         0.706      11
  12  -170.86689    308.613        0.2165         0.548      11
  13  -170.88674    305.614        0.2187          0.09      12
  14  -170.90572    302.592        0.2844        -0.244      11
  15  -170.92673    301.609        0.3374        -0.605      11
  16  -170.95042    301.168        0.3968        -0.859      11
  17   -170.9774    305.088        0.4254        -1.215      11
  18  -170.99476    303.567        0.4422         -1.06      11
  19  -171.02176    309.316        0.2571        -0.748      11
  20  -171.06561    312.699        0.4072        -0.864      13
  21   -171.1343    308.605        0.3583        -1.371      11
  22   -171.2073    302.432         0.357         -1.27      12
  23   -171.2696    294.067        0.3776         -0.98      10
  24   -171.2846    285.128        0.4369        -0.493      11
  25  -171.32536    282.258        0.4904        -0.207      11
  26   -171.3397    283.759        0.2916        -0.204      10
  27  -171.35046    283.669        0.0943        -0.072      10
  28   -171.3535    284.166        0.0437         0.025      12
  29  -171.35435    284.184        0.0258         0.045      11
  30  -171.35485    284.424        0.0133         0.093      10

VASP's OSZICAR for BiCl4, on the final 4×4×4 k-mesh:
       N       E                     dE             d eps       ncg     rms          rms(c)
DAV:   1    -0.171357850021E+03   -0.17136E+03   -0.18576E+00  3840   0.137E+01    0.207E+00
DAV:   2    -0.171355070633E+03    0.27794E-02   -0.87954E-02  4792   0.293E+00    0.128E+00
DAV:   3    -0.171356533238E+03   -0.14626E-02   -0.15997E-02  4776   0.119E+00    0.253E-01
DAV:   4    -0.171356385706E+03    0.14753E-03   -0.19981E-03  4640   0.410E-01    0.118E-01
DAV:   5    -0.171356406371E+03   -0.20665E-04   -0.29657E-04  3864   0.763E-02    0.348E-02
DAV:   6    -0.171356408501E+03   -0.21297E-05   -0.27716E-05  3896   0.335E-02
   1 F= -.17135641E+03 E0= -.17135641E+03  d E =-.130758E-26

The lowest states of the two searches for BiCl3, in the potential:
group  atoms  Å³/atom  meV/atom
Pnma      16    26.59       0.0
Pnma      16    26.60       0.0
P21/c     16    26.62       1.3
P21/c     16    26.62       1.3
P21        8    26.52       1.3
P21        8    26.51       1.3
P21       24    26.56       1.4
P21       24    26.55       1.5
Pca21     16    26.49       1.5
P21       32    26.53       1.5
P21       32    26.56       1.8
Cc        16    26.48       2.0

The lowest of them:
Pnma; a 7.610, b 9.003, c 6.210, α 90.0, β 90.0, γ 90.0
Bi 4c 0.050 0.250 0.478
Cl 4c 0.947 0.250 0.856
Cl 8d 0.822 0.063 0.357
Bi has 3 Cl at 2.48–2.53 Å.

The lowest states of the two searches for DyBiCl6, in the potential:
group  atoms  Å³/atom  meV/atom
P21       32    24.46       0.0
P21       32    24.45       0.2
P21       32    24.50       0.2
P21       32    24.50       0.2
P21       32    24.49       0.5
Cm        24    24.37       1.0
P-1       16    24.20       1.2
P-1       16    24.20       1.2
P-1       32    24.16       1.5
P-1       32    24.17       1.8
P21/m     16    24.14       1.8
P21/m     16    24.14       1.8

The lowest of them:
P21; a 6.214, b 8.523, c 14.841, α 90.0, β 95.2, γ 90.0
Dy 2a 0.663 0.252 0.686
Dy 2a 0.433 0.243 0.439
Bi 2a 0.895 0.292 0.941
Bi 2a 0.835 0.778 0.805
Cl 2a 0.491 0.935 0.705
Cl 2a 0.770 0.249 0.112
Cl 2a 0.508 0.246 0.848
Cl 2a 0.245 0.436 0.036
Cl 2a 0.496 0.561 0.705
Cl 2a 0.981 0.062 0.775
Cl 2a 0.264 0.062 0.036
Cl 2a 0.981 0.428 0.780
Cl 2a 0.971 0.744 0.641
Cl 2a 0.271 0.247 0.598
Cl 2a 0.739 0.428 0.535
Cl 2a 0.738 0.064 0.538
Dy has 8 Cl at 2.65–2.97 Å; Bi has 5 or 8 Cl at 2.53–3.15 Å.

The lowest states of the two searches for DyBi2Cl9, in the potential:
group  atoms  Å³/atom  meV/atom
P1        48    24.84       0.0
P1        48    24.84       0.0
P1        24    24.79       0.1
P1        48    24.75       0.1
P1        24    24.78       0.2
P21       48    24.73       0.3
P1        48    24.84       0.3
P1        24    24.80       0.3
P21       24    24.71       0.7
P21       24    24.72       0.8
P21       24    24.75       0.9
P1        24    24.64       1.6

The lowest of them:
P1; a 6.224, b 8.591, c 22.328, α 90.0, β 87.0, γ 90.0
Dy 0.110 0.506 0.628
Dy 0.450 0.510 0.961
Dy 0.606 0.497 0.123
Dy 0.543 0.004 0.042
Bi 0.233 0.047 0.707
Bi 0.257 0.550 0.796
Bi 0.421 0.034 0.876
Bi 0.081 0.965 0.543
Bi 0.738 0.971 0.202
Bi 0.748 0.455 0.292
Bi 0.919 0.949 0.371
Bi 0.926 0.451 0.461
Cl 0.405 0.319 0.687
Cl 0.935 0.196 0.646
Cl 0.445 0.005 0.597
Cl 0.903 0.505 0.737
Cl 0.396 0.681 0.688
Cl 0.933 0.812 0.643
Cl 0.580 0.319 0.864
Cl 0.104 0.192 0.810
Cl 0.608 0.006 0.766
Cl 0.078 0.504 0.906
Cl 0.575 0.685 0.863
Cl 0.096 0.819 0.811
Cl 0.238 0.326 0.531
Cl 0.272 0.192 0.979
Cl 0.772 0.003 0.935
Cl 0.742 0.504 0.571
Cl 0.248 0.689 0.529
Cl 0.279 0.821 0.979
Cl 0.890 0.323 0.185
Cl 0.431 0.188 0.136
Cl 0.923 0.005 0.093
Cl 0.396 0.503 0.231
Cl 0.890 0.688 0.183
Cl 0.426 0.814 0.137
Cl 0.068 0.312 0.355
Cl 0.585 0.187 0.307
Cl 0.102 0.001 0.257
Cl 0.561 0.499 0.403
Cl 0.088 0.687 0.355
Cl 0.603 0.815 0.308
Cl 0.727 0.323 0.023
Cl 0.761 0.186 0.478
Cl 0.279 0.002 0.433
Cl 0.240 0.504 0.067
Cl 0.729 0.685 0.026
Cl 0.772 0.814 0.475
Dy has 8 Cl at 2.65–2.99 Å; Bi has 5 or 7 Cl at 2.51–3.14 Å.

The lowest states of the two searches for DyBi3Cl12, in the potential:
group  atoms  Å³/atom  meV/atom
P1        32    25.13       0.0
P1        32    25.13       0.3
P21       32    25.01       0.4
P21       32    25.02       0.6
P21       32    25.01       0.7
P21       32    25.03       0.7
P1        32    25.20       1.0
P1        32    25.20       1.0
P1        32    25.02       1.4
P1        32    25.20       1.7
P-1       64    25.18       1.8
P1        32    25.02       1.8

The lowest of them:
P1; a 6.218, b 8.663, c 14.976, α 90.0, β 94.6, γ 90.0
Dy 0.865 0.012 0.382
Dy 0.109 0.002 0.627
Bi 0.772 0.465 0.237
Bi 0.988 0.532 0.485
Bi 0.600 0.955 0.134
Bi 0.251 0.474 0.726
Bi 0.341 0.956 0.879
Bi 0.530 0.454 0.979
Cl 0.952 0.194 0.233
Cl 0.945 0.833 0.237
Cl 0.694 0.315 0.406
Cl 0.686 0.699 0.405
Cl 0.177 0.509 0.338
Cl 0.468 0.009 0.298
Cl 0.178 0.175 0.478
Cl 0.175 0.821 0.474
Cl 0.449 0.318 0.154
Cl 0.442 0.692 0.158
Cl 0.938 0.506 0.088
Cl 0.208 0.004 0.046
Cl 0.420 0.193 0.713
Cl 0.426 0.829 0.717
Cl 0.193 0.319 0.902
Cl 0.184 0.692 0.901
Cl 0.671 0.505 0.825
Cl 0.957 0.007 0.790
Cl 0.700 0.192 0.970
Cl 0.690 0.817 0.975
Cl 0.931 0.313 0.650
Cl 0.943 0.695 0.651
Cl 0.417 0.507 0.578
Cl 0.716 0.004 0.543
Dy has 8 Cl at 2.66–2.96 Å; Bi has 5 or 6 Cl at 2.52–3.02 Å.

The lowest states of the two searches for Dy2BiCl9, in the potential:
group  atoms  Å³/atom  meV/atom
P21       24    23.99       0.0
P21/m     24    23.97       0.0
P21/m     24    23.99       0.0
P21/m     24    23.99       0.0
P-1       24    24.00       0.1
P-1       24    24.00       0.1
P21       24    24.03       0.1
P21       24    24.04       0.1
C2/c      24    24.02       0.5
C2/c      24    24.02       0.5
P-1       24    23.96       1.0
P-1       24    23.96       1.0

The lowest of them:
P21; a 6.207, b 8.403, c 11.333, α 90.0, β 103.1, γ 90.0
Dy 2a 0.737 0.498 0.256
Dy 2a 0.076 0.500 0.584
Bi 2a 0.623 0.993 0.081
Cl 2a 0.305 0.500 0.140
Cl 2a 0.037 0.001 0.199
Cl 2a 0.586 0.186 0.294
Cl 2a 0.762 0.316 0.058
Cl 2a 0.765 0.686 0.058
Cl 2a 0.585 0.812 0.293
Cl 2a 0.649 0.500 0.475
Cl 2a 0.914 0.183 0.617
Cl 2a 0.088 0.317 0.383
Dy has 8 Cl at 2.66–2.90 Å; Bi has 8 Cl at 2.62–3.03 Å.

The lowest states of the two searches for ZnBiCl5, in the potential:
group  atoms  Å³/atom  meV/atom
Cc        14    27.24       0.0
Cm        14    27.20       0.3
Cm        14    27.19       0.3
Pc        28    24.81       1.1
P1        14    25.86       1.9
P-1       14    25.99       1.9
P2/c      28    25.95       2.1
P-1       14    26.43       2.2
P1        14    25.82       2.3
Cc        14    27.63       4.9
P21/c     28    27.25       5.3
Cc        14    25.65       6.0

The lowest of them:
P1; a 6.481, b 6.672, c 9.980, α 83.4, β 71.1, γ 69.1
Zn 0.508 0.390 0.392
Zn 0.007 0.889 0.395
Bi 0.950 0.527 0.778
Bi 0.834 0.027 0.010
Cl 0.595 0.781 0.986
Cl 0.380 0.755 0.403
Cl 0.094 0.279 0.987
Cl 0.302 0.248 0.586
Cl 0.994 0.748 0.202
Cl 0.687 0.281 0.802
Cl 0.763 0.777 0.583
Cl 0.187 0.779 0.801
Cl 0.888 0.255 0.385
Cl 0.452 0.277 0.205
Zn has 4 Cl at 2.28 Å; Bi has 6 Cl at 2.70–2.72 Å.

The lowest states of the two searches for ZnBi2Cl8, in the potential:
group  atoms  Å³/atom  meV/atom
P-1       44    25.48       0.0
P1        22    25.46       0.8
P-1       44    25.54       1.4
P-1       22    26.67       5.0
P-1       22    26.68       5.0
P-1       22    26.51       6.3
P-1       44    26.64       6.9
P-1       22    26.79       9.2
P-1       44    26.31       9.8
P-1       44    26.30      10.0
P-1       22    26.26      10.5
P1        22    26.53      10.8

The lowest of them:
P-1; a 8.156, b 12.472, c 13.357, α 62.4, β 89.8, γ 71.1
Zn 2i 0.655 0.251 0.499
Zn 2i 0.260 0.260 0.494
Bi 2i 0.627 0.096 0.846
Bi 2i 0.926 0.346 0.228
Bi 2i 0.091 0.149 0.774
Bi 2i 0.381 0.405 0.150
Cl 2i 0.593 0.081 0.044
Cl 2i 0.904 0.414 0.963
Cl 2i 0.660 0.938 0.323
Cl 2i 0.513 0.163 0.428
Cl 2i 0.738 0.277 0.805
Cl 2i 0.425 0.348 0.565
Cl 2i 0.850 0.558 0.687
Cl 2i 0.766 0.214 0.206
Cl 2i 0.078 0.079 0.053
Cl 2i 0.427 0.414 0.953
Cl 2i 0.163 0.915 0.337
Cl 2i 0.069 0.159 0.425
Cl 2i 0.246 0.271 0.817
Cl 2i 0.990 0.341 0.573
Cl 2i 0.323 0.576 0.663
Cl 2i 0.255 0.231 0.177
Zn has 4 or 6 Cl at 2.26–2.69 Å; Bi has 3 to 5 Cl at 2.50–2.98 Å.

The lowest states of the two searches for Zn2BiCl7, in the potential:
group  atoms  Å³/atom  meV/atom
C2/c      20    25.99       0.0
C2/c      20    25.98       0.0
P-1       20    27.58       0.5
P1        20    26.36       1.8
C2/c      20    25.87       1.9
C2/c      20    25.88       1.9
P1        20    26.33       2.1
C2        20    25.78       3.4
P1        40    26.37       5.7
C2/c      20    27.58       5.8
P21/m     20    25.56       7.1
P1        20    25.24       7.4

The lowest of them:
C2/c; a 18.884, b 5.444, c 11.690, α 90.0, β 120.1, γ 90.0
Zn 8f 0.679 0.999 0.645
Bi 4e 0.000 0.725 0.750
Cl 8f 0.786 0.247 0.679
Cl 4e 0.000 0.268 0.750
Cl 8f 0.150 0.746 0.968
Cl 8f 0.928 0.749 0.901
Zn has 4 Cl at 2.27–2.29 Å; Bi has 6 Cl at 2.49–2.95 Å.

The lowest of them:
Cc; a 6.491, b 18.736, c 6.701, α 90.0, β 111.7, γ 90.0
Dy 4a 0.945 0.057 0.526
Zn 4a 0.571 0.250 0.390
Cl 4a 0.185 0.044 0.285
Cl 4a 0.193 0.252 0.255
Cl 4a 0.708 0.045 0.768
Cl 4a 0.187 0.348 0.760
Cl 4a 0.713 0.345 0.269
Dy has 6 Cl at 2.63–2.66 Å; Zn has 4 Cl at 2.27–2.28 Å.

The lowest states of the two searches for Dy2ZnCl8, in the potential:
group   atoms  Å³/atom  meV/atom
C2/m       22    24.11       0.0
P-1        22    23.15       0.6
Cm         22    23.40       1.4
Pc         22    27.02       3.9
Pc         22    27.02       3.9
Cc         22    27.35       5.4
C2221      22    26.84       9.7
P-421m     22    26.90      10.4
P-1        22    26.71      10.5
P1         11    25.17      10.7
I41/a      22    27.54      11.2
C2         22    26.46      11.4

The lowest of them:
C2/m; a 11.801, b 3.763, c 24.551, α 90.0, β 103.3, γ 90.0
Dy 4i 0.374 0.000 0.765
Dy 4i 0.716 0.500 0.411
Zn 4i 0.015 0.000 0.938
Cl 4i 0.077 0.500 0.345
Cl 4i 0.763 0.500 0.301
Cl 4i 0.137 0.500 0.475
Cl 4i 0.125 0.000 0.587
Cl 4i 0.308 0.500 0.831
Cl 4i 0.036 0.000 0.770
Cl 4i 0.356 0.500 0.975
Cl 4i 0.950 0.500 0.110
Dy has 7 or 8 Cl at 2.65–2.92 Å; Zn has 4 Cl at 2.27–2.32 Å.

The lowest states of the two searches for DyZn2Cl7, in the potential:
group  atoms  Å³/atom  meV/atom
C2/c      20    25.38       0.0
C2/c      20    25.38       0.0
P-1       20    25.73       2.8
C2/c      20    27.61       3.1
C2/c      20    27.61       3.1
P1        20    25.64       6.3
P1        20    25.64       6.3
P1        20    25.56       7.4
P1        20    25.56       7.4
C2/c      20    26.52       8.2
C2/c      20    26.52       8.2
P-1       20    25.93      10.0

The lowest of them:
C2/c; a 19.004, b 5.258, c 11.768, α 90.0, β 120.3, γ 90.0
Dy 4e 0.000 0.773 0.250
Zn 8f 0.677 0.503 0.144
Cl 8f 0.784 0.253 0.177
Cl 8f 0.145 0.246 0.964
Cl 8f 0.930 0.750 0.395
Cl 4e 0.000 0.731 0.750
Dy has 6 Cl at 2.61–2.65 Å; Zn has 4 Cl at 2.27–2.28 Å.
